# Phonons of F1-1 in DFT: Sn4B6Pb5O18

Calculated with VASP (r²SCAN+rVV10) and phonopy.

## The displacements

| Run | Atom | Displacement (Å) | Energy above the undisplaced cell (meV) | Restoring force over displacement (eV/Å²) | Electronic steps |
| --- | --- | --- | --- | --- | --- |
| 1 | B 1 | −0.0145 0.0000 0.0137 | 11.46 | 29.287 | 12 |
| 2 | B 1 | 0.0073 0.0126 0.0137 | 12.45 | 32.118 | 12 |
| 3 | B 1 | −0.0073 0.0126 −0.0137 | 12.42 | 34.578 | 13 |
| 4 | B 4 | −0.0145 0.0000 0.0137 | 12.12 | 32.426 | 14 |
| 5 | B 10 | −0.0145 0.0000 0.0137 | 11.97 | 32.158 | 13 |
| 6 | B 16 | −0.0145 0.0000 0.0137 | 12.17 | 32.765 | 11 |
| 7 | O 19 | −0.0145 0.0000 0.0137 | 8.30 | 12.422 | 13 |
| 8 | O 19 | 0.0073 0.0126 0.0137 | 8.46 | 14.765 | 13 |
| 9 | O 19 | −0.0073 0.0126 −0.0137 | 9.42 | 18.349 | 13 |
| 10 | O 22 | −0.0145 0.0000 0.0137 | 8.97 | 17.711 | 14 |
| 11 | O 22 | 0.0073 0.0126 0.0137 | 8.18 | 12.906 | 13 |
| 12 | O 22 | −0.0073 0.0126 −0.0137 | 8.35 | 16.139 | 12 |
| 13 | O 25 | −0.0145 0.0000 0.0137 | 9.18 | 15.603 | 11 |
| 14 | O 25 | 0.0073 0.0126 0.0137 | 9.49 | 18.865 | 14 |
| 15 | O 25 | −0.0073 0.0126 −0.0137 | 8.40 | 13.432 | 12 |
| 16 | O 28 | −0.0145 0.0000 0.0137 | 8.94 | 19.054 | 15 |
| 17 | O 28 | 0.0073 0.0126 0.0137 | 9.07 | 15.035 | 14 |
| 18 | O 28 | −0.0073 0.0126 −0.0137 | 8.25 | 13.502 | 13 |
| 19 | O 37 | −0.0145 0.0000 0.0137 | 8.41 | 12.144 | 13 |
| 20 | O 37 | 0.0073 0.0126 0.0137 | 8.35 | 14.981 | 13 |
| 21 | O 37 | −0.0073 0.0126 −0.0137 | 9.21 | 18.821 | 13 |
| 22 | O 43 | −0.0145 0.0000 0.0137 | 9.36 | 16.406 | 12 |
| 23 | O 43 | 0.0073 0.0126 0.0137 | 9.22 | 18.732 | 13 |
| 24 | O 43 | −0.0073 0.0126 −0.0137 | 8.58 | 12.948 | 12 |
| 25 | Sn 73 | −0.0145 0.0000 0.0137 | 8.28 | 13.568 | 13 |
| 26 | Sn 76 | −0.0145 0.0000 0.0137 | 9.24 | 16.603 | 12 |
| 27 | Sn 76 | 0.0073 0.0126 0.0137 | 8.59 | 13.957 | 14 |
| 28 | Sn 76 | −0.0073 0.0126 −0.0137 | 8.59 | 13.378 | 13 |
| 29 | Pb 85 | −0.0145 0.0000 0.0137 | 6.91 | 5.745 | 12 |
| 30 | Pb 85 | 0.0073 0.0126 0.0137 | 6.84 | 5.740 | 13 |
| 31 | Pb 85 | −0.0073 0.0126 −0.0137 | 6.92 | 5.727 | 11 |
| 32 | Pb 88 | −0.0145 0.0000 0.0137 | 7.63 | 10.666 | 14 |
| 33 | Pb 94 | −0.0145 0.0000 0.0137 | 7.31 | 10.383 | 14 |
| 34 | B 1 | 0.0145 0.0000 −0.0137 | 11.67 | 29.420 | 13 |
| 35 | B 1 | −0.0073 −0.0126 −0.0137 | 11.94 | 32.902 | 12 |
| 36 | B 1 | 0.0073 −0.0126 0.0137 | 12.77 | 34.405 | 14 |
| 37 | B 4 | 0.0145 0.0000 −0.0137 | 12.15 | 31.992 | 14 |
| 38 | B 10 | 0.0145 0.0000 −0.0137 | 12.08 | 31.166 | 12 |
| 39 | B 16 | 0.0145 0.0000 −0.0137 | 12.21 | 32.246 | 14 |
| 40 | O 19 | 0.0145 0.0000 −0.0137 | 8.02 | 12.208 | 12 |
| 41 | O 19 | −0.0073 −0.0126 −0.0137 | 8.89 | 15.053 | 14 |
| 42 | O 19 | 0.0073 −0.0126 0.0137 | 9.51 | 19.318 | 13 |
| 43 | O 22 | 0.0145 0.0000 −0.0137 | 9.65 | 18.534 | 12 |
| 44 | O 22 | −0.0073 −0.0126 −0.0137 | 8.48 | 13.459 | 13 |
| 45 | O 22 | 0.0073 −0.0126 0.0137 | 9.51 | 16.405 | 12 |
| 46 | O 25 | 0.0145 0.0000 −0.0137 | 8.42 | 15.591 | 13 |
| 47 | O 25 | −0.0073 −0.0126 −0.0137 | 9.64 | 19.946 | 13 |
| 48 | O 25 | 0.0073 −0.0126 0.0137 | 8.26 | 12.893 | 13 |
| 49 | O 28 | 0.0145 0.0000 −0.0137 | 10.21 | 19.912 | 12 |
| 50 | O 28 | −0.0073 −0.0126 −0.0137 | 8.26 | 14.662 | 13 |
| 51 | O 28 | 0.0073 −0.0126 0.0137 | 8.62 | 13.952 | 14 |
| 52 | O 37 | 0.0145 0.0000 −0.0137 | 7.79 | 11.993 | 15 |
| 53 | O 37 | −0.0073 −0.0126 −0.0137 | 9.11 | 15.371 | 13 |
| 54 | O 37 | 0.0073 −0.0126 0.0137 | 9.91 | 19.788 | 13 |
| 55 | O 43 | 0.0145 0.0000 −0.0137 | 8.50 | 15.997 | 13 |
| 56 | O 43 | −0.0073 −0.0126 −0.0137 | 9.85 | 19.613 | 13 |
| 57 | O 43 | 0.0073 −0.0126 0.0137 | 7.88 | 12.477 | 12 |
| 58 | Sn 73 | 0.0145 0.0000 −0.0137 | 8.70 | 14.668 | 15 |
| 59 | Sn 76 | 0.0145 0.0000 −0.0137 | 8.61 | 15.755 | 14 |
| 60 | Sn 76 | −0.0073 −0.0126 −0.0137 | 8.24 | 13.226 | 12 |
| 61 | Sn 76 | 0.0073 −0.0126 0.0137 | 8.35 | 14.402 | 12 |
| 62 | Pb 85 | 0.0145 0.0000 −0.0137 | 6.77 | 5.710 | 13 |
| 63 | Pb 85 | −0.0073 −0.0126 −0.0137 | 6.83 | 5.720 | 13 |
| 64 | Pb 85 | 0.0073 −0.0126 0.0137 | 6.79 | 5.901 | 13 |
| 65 | Pb 88 | 0.0145 0.0000 −0.0137 | 8.10 | 11.113 | 13 |
| 66 | Pb 94 | 0.0145 0.0000 −0.0137 | 8.32 | 10.867 | 14 |

## The run that the report quotes

```
DAV:   5    -0.175973321004E+04   -0.40023E-02   -0.26432E-02  1928   0.950E-01    0.197E-01
DAV:   6    -0.175973297345E+04    0.23659E-03   -0.71498E-03  1928   0.637E-01    0.993E-02
DAV:   7    -0.175973272724E+04    0.24621E-03   -0.18039E-03  1872   0.262E-01    0.303E-02
DAV:   8    -0.175973254003E+04    0.18721E-03   -0.55694E-04  1784   0.138E-01    0.194E-02
DAV:   9    -0.175973243140E+04    0.10863E-03   -0.16603E-04  1584   0.838E-02    0.617E-03
DAV:  10    -0.175973238846E+04    0.42940E-04   -0.49232E-05  1144   0.435E-02    0.323E-03
DAV:  11    -0.175973238799E+04    0.46958E-06   -0.14693E-05   968   0.272E-02
   1 F= -.17597324E+04 E0= -.17597324E+04  d E =-.757011E-47
```

```
  FREE ENERGIE OF THE ION-ELECTRON SYSTEM (eV)
  ---------------------------------------------------
  free  energy   TOTEN  =     -1759.73238799 eV

  energy  without entropy=    -1759.73238799  energy(sigma->0) =    -1759.73238799
 POSITION                                       TOTAL-FORCE (eV/Angst)
 -----------------------------------------------------------------------------------
     -7.20252      7.58485      5.18404        -0.018308     -0.003853     -0.008436
      1.52305      7.58485      5.18404        -0.010595     -0.006472     -0.011003
     -7.20252      7.58485     -3.06930        -0.017673     -0.004689     -0.009416
     -8.72556     10.07541      2.03097        -0.004695      0.003339      0.004036
      0.00000     10.07541      2.03097         0.002033     -0.004528      0.003189
     -4.36278      2.51885      2.03097        -0.008981     -0.007034      0.004039
     -7.33020     12.63970      5.18404         0.006916     -0.014288     -0.009398
     -2.96742      5.08313     -3.06930         0.017799     -0.013351     -0.012569
     -2.96742      5.08313      5.18404         0.008597     -0.010027     -0.007751
     -4.36278      7.55656     -6.24312         0.002984      0.000707      0.008993
     -4.36278      7.55656      2.01023        -0.005262      0.008849      0.009366
     -4.36278      7.55656     10.26357        -0.009487     -0.000288      0.009001
     -2.91841     10.00170     -3.06930         0.007933      0.017931     -0.010300
     -2.91841     10.00170      5.18404        -0.002130      0.018236     -0.009440
     -7.28120      2.44514      5.18404         0.002186      0.016819     -0.009576
     -0.01453      5.03771      1.67934         0.691443     -0.018739     -0.218403
     -4.36279     12.59427      1.66560        -0.001399      0.000404      0.004690
     -8.72557      5.03771      1.66560        -0.001405     -0.000987      0.004690
     -3.02265     11.37179     -3.15137         0.007533      0.007722      0.005682
     -3.02265     11.37179      5.10197         0.013952      0.007032      0.003356
     -7.38544      3.81523      5.10197         0.014739      0.009058      0.000755
     -5.62987      3.05894     10.29158        -0.021254      0.021239     -0.005479
     -1.26708     10.61550      2.03824        -0.027669      0.027534     -0.003529
     -5.62987      3.05894      2.03824        -0.018314      0.026909     -0.003339
     -3.34166      8.48004     -6.19172         0.019638     -0.003002     -0.008710
     -3.34166      8.48004      2.06163         0.021928     -0.006123     -0.008489
     -3.34166      8.48004     10.31497         0.026633      0.002749     -0.010868
     -4.07038      9.25181     -2.95529        -0.045277     -0.011391      0.003555
     -4.07038      9.25181      5.29805        -0.038815     -0.007982      0.001415
     -8.43316      1.69525      5.29805        -0.040687     -0.008876      0.003018
      2.74845      6.96217      5.29805         0.023884     -0.026238      0.003460
     -5.97711      6.96217     -2.95529         0.028786     -0.029207      0.002155
     -5.97711      6.96217      5.29805         0.029467     -0.030730     -0.000759
     -4.07359      6.21050     10.31497        -0.006034     -0.019172     -0.012187
     -4.07359      6.21050     -6.19172        -0.011350     -0.018128     -0.009357
     -4.07359      6.21050      2.06163        -0.002178     -0.026024     -0.015508
     -7.28925      8.95305      5.09811         0.015437      0.026959     -0.005364
      1.43632      8.95305      5.09811         0.010693      0.028498     -0.001151
     -7.28925      8.95305     -3.15524         0.013902      0.025945     -0.002861
     -5.67310      7.97914      2.06163        -0.003759      0.013710     -0.009394
     -5.67310      7.97914     10.31497         0.002716      0.020922     -0.006160
     -5.67310      7.97914     -6.19172        -0.011069      0.017870     -0.008113
     -7.60871      5.83652      9.94364        -0.205842     -0.119754      0.065225
     -3.24593     13.39308      1.69029         0.033525     -0.001566      0.003658
     -7.60871      5.83652      1.69029         0.034247     -0.001537      0.003818
      0.38864      6.80954      5.10197        -0.019823      0.005902      0.002645
     -8.33693      6.80954     -3.15137        -0.012962      0.005858      0.002998
     -8.33693      6.80954      5.10197        -0.012605      0.007093      0.000624
     -1.72877      4.48836      5.10197         0.002715     -0.011883     -0.002195
     -6.09155     12.04493      5.10197         0.005140     -0.014053      0.002209
     -1.72877      4.48836     -3.15137        -0.005804     -0.012588      0.001016
      0.13337      3.67108      1.69029        -0.099547     -0.002222      0.077805
     -4.22941     11.22764      1.69029        -0.017047     -0.027701      0.002767
     -4.22941     11.22764      9.94364        -0.016908     -0.026581      0.002750
     -3.04086      6.45571      5.29805         0.016186      0.038890     -0.000978
     -7.40364     14.01227      5.29805         0.015130      0.042091      0.002982
     -3.04086      6.45571     -2.95529         0.011923      0.041051      0.004957
     -1.25022      5.60552      1.69029        -0.328398      0.145665      0.078176
     -1.25022      5.60552      9.94364        -0.012820      0.028426      0.004165
     -9.97578      5.60552      1.69029        -0.013594      0.028576      0.003934
     -7.62430     10.90270      2.03824         0.037088      0.006562     -0.004021
     -7.62430     10.90270     10.29158         0.034384      0.008816     -0.003357
     -3.26152      3.34614      2.03824         0.041884      0.019529     -0.010151
     -8.47173     11.88049      5.09811        -0.022587     -0.001310      0.000830
     -4.10895      4.32393     -3.15524        -0.032791     -0.001507     -0.002044
     -4.10895      4.32393      5.09811        -0.028130      0.000199     -0.005680
     -1.69016      9.39271     -3.15524         0.012830     -0.026383     -0.004742
     -1.69016      9.39271      5.09811         0.020184     -0.031466     -0.008185
     -6.05295      1.83615      5.09811         0.017475     -0.025767     -0.004255
     -8.55976      8.70805      2.03824        -0.009059     -0.036992     -0.005424
      0.16581      8.70805      2.03824        -0.020097     -0.024944      0.001569
      0.16581      8.70805     10.29158        -0.009442     -0.028215     -0.004309
     -4.36278      7.55656     -1.78383         0.000219      0.001228      0.008848
     -4.36278      7.55656      6.46952        -0.003286      0.000976      0.017164
     -4.36278      7.55656     14.72286        -0.000597     -0.000582      0.011549
     -7.19088      2.46484      9.03221         0.007537      0.010606     -0.002396
     -2.82810     10.02140      0.77887         0.014622     -0.009355     -0.008686
     -2.82810     10.02140      9.03221         0.009247     -0.015459     -0.007278
     -7.26473      7.65321      0.77887         0.001715      0.018433     -0.006668
     -7.26473      7.65321      9.03221        -0.003580     -0.023864      0.004957
      1.46083      7.65321      9.03221         0.005482      0.015782     -0.008069
     -2.99550      4.99507      9.03221        -0.021299     -0.003853     -0.006071
     -7.35829     12.55163      9.03221        -0.018041     -0.006385     -0.008187
     -2.99550      4.99507      0.77887        -0.061566     -0.016292     -0.015519
     -5.87211      5.08473     11.84309        -0.008111      0.004489     -0.022473
     -1.50933     12.64129      3.58974         0.004397     -0.002020     -0.002583
     -5.87211      5.08473      3.58974        -0.001129     -0.002800      0.004177
     -0.00000      5.03771      6.40045         0.003181     -0.000499      0.017179
     -4.36279     12.59427      6.40045        -0.001852     -0.000150      0.015201
     -8.72557      5.03771      6.40045         0.003530      0.000475      0.024934
     -1.38600      2.54303      3.58974         0.000002     -0.016840      0.002615
     -5.74878     10.09959      3.58974        -0.007206     -0.000938      0.001088
     -5.74878     10.09959     11.84309        -0.003736     -0.004836     -0.003876
     -8.72556     10.07541      6.38872         0.002138      0.000697      0.037316
      0.00000     10.07541      6.38872         0.001623     -0.001611      0.031391
     -4.36278      2.51885      6.38872        -0.001534     -0.000674      0.036706
     -1.46744      7.48536      3.58974         0.002201      0.028905      0.018967
     -1.46744      7.48536     11.84309        -0.003076      0.003394     -0.000272
    -10.19301      7.48536      3.58974         0.001006      0.005681     -0.000637
 -----------------------------------------------------------------------------------
    total drift:                                0.003017      0.001938     -0.015855
```

## Frequencies at the wave vectors that the supercell holds, in THz

(0.333, 0.333, 0.333): 0.71 0.76 0.94 1.01 1.10 1.19 1.48 1.48 1.59 1.61 1.69 1.83 1.85 1.92 2.03 2.28 2.29 2.33 2.45 2.60 2.61 2.66 2.68 2.72 2.90 3.01 3.04 3.36 3.47 3.51 3.57 3.64 3.76 4.09 4.18 4.40 4.75 4.84 4.91 5.36 5.62 6.13 6.39 6.42 6.43 8.49 8.68 9.06 9.16 9.32 9.40 9.75 9.77 9.87 10.15 10.41 10.49 10.95 11.13 11.21 11.63 11.64 11.69 17.56 17.74 17.85 18.00 18.00 18.14 18.31 18.44 18.62 18.65 18.90 18.91 21.29 21.56 21.59 21.60 21.67 21.77 27.96 27.97 27.98 28.10 28.61 28.88 35.88 35.91 36.17 36.18 36.24 36.44 37.01 37.17 37.18 38.43 38.53 38.62

Further known sources of error: the phonons' missing dipole–dipole term.
